# Powder patterns and thermal motion: Ga2Sb5F21, polymorph S5

DFT here is VASP in r²SCAN+rVV10.

The nominal charges in Ga2Sb5F21 are Ga +3, Sb +3 and F -1.

Conventional cell of polymorph S5 at 300 K, from DFT's static cell and the learned potential's expansion by zero-point and thermal motion together
| Space group | a (Å) | b | c | α (°) | β | γ |
| --- | --- | --- | --- | --- | --- | --- |
| P1 | 4.856 | 7.391 | 11.945 | 83.0 | 89.9 | 90.0 |

Its highest X-ray peaks from 2θ = 3.1° to 70°, simulated for a wavelength of 1.5406 Å and lines 0.12° wide, each given by the reflection that adds the most at its top, and how far the learned potential's own cell would shift that
| h k l | d (Å) | 2θ (°) | Peak's height (highest = 100) | Shift in 2θ (°) |
| --- | --- | --- | --- | --- |
| 1 −1 0 | 4.049 | 21.93 | 100 | −0.46 |
| 0 0 3 | 3.952 | 22.48 | 56 | −0.09 |
| 1 1 1 | 3.916 | 22.69 | 69 | −0.09 |
| 1 1 −2 | 3.240 | 27.51 | 51 | −0.11 |
| 0 2 −2 | 2.961 | 30.16 | 28 | 0.08 |
| −1 1 3 | 2.925 | 30.53 | 22 | −0.59 |

Mean square displacements in S5 at 300 K, in the learned potential (Å²)
| F | Ga | Sb |
| --- | --- | --- |
| 0.0246 | 0.0137 | 0.0157 |

Limits and warnings
Texture, absorption, anomalous scattering and diffuse scattering are left out.
With the force constants interpolated between the supercell's own wave vectors, S5 has imaginary modes down to 0.47i THz, which are left out of any sum that meets them. At q = (0, −1/6, 0) in the conventional cell's reciprocal axes, interpolation gives 0.47i THz, and a supercell that holds that wave vector gives 0.30 THz. So that mode is an artefact of the interpolation. False softness tends to overstate the atoms' thermal motion, and makes other values that hang on the lowest modes less sure.
In S5 43% of the rms force at 600 K isn't harmonic, so its values at that temperature and above are rough.
No separate long-range electric term is added to the phonons, so the splitting of longitudinal from transverse optical modes is missing at Γ and rough near it.
